# Thermal expansion and heat capacity: CsZnCuF4, polymorph S32

The nominal charges in CsZnCuF4 are Cs +1, Zn +2, Cu +1 and F -1.

Thermal expansion and heat capacity of polymorph S32, from harmonic phonons in the learned potential
| At 300 K | Value | Error bar | The bar covers |
| --- | --- | --- | --- |
| Volume expansion, first order (10⁻⁶/K) | 58.8 | ±5.8 | supercell, mesh and strain; the two theories |
| Grüneisen parameter, αBV/Cv | 0.88 | ±0.09 | supercell, mesh and strain; the two theories |
| Cp (J/(K mol of atoms)) | 22.60 | ±0.08 | supercell, mesh and strain; the expansion's bar |
| Vibrational entropy (J/(K mol of atoms)) | 32.71 | ±0.05 | supercell, mesh and strain |
| Static bulk modulus (GPa) | 33.1 | ±0.1 | supercell, mesh and strain |
| Cp (J/(g K)) | 0.468 | ±0.002 | supercell, mesh and strain; the expansion's bar |
| Debye temperature of the hot limit, from the mean square frequency (K) | 488 | not calculated | nothing |

Linear expansion of S32 at 300 K, to first order (10⁻⁶/K)
| Run | Along a | Along b | Along c | Least principal value | Middle | Greatest |
| --- | --- | --- | --- | --- | --- | --- |
| Main | 26.9 | 9.3 | 22.3 | 3.0 | 22.5 | 33.3 |
| Repeated with other settings | 26.2 | 9.6 | 20.8 | 1.2 | 20.4 | 35.1 |

Against temperature
| T (K) | Volume expansion, first order (10⁻⁶/K) | Volume expansion, quasi-harmonic over volume (10⁻⁶/K) | Cp, first order (J/(g K)) | Bulk modulus, quasi-harmonic over volume (GPa) |
| --- | --- | --- | --- | --- |
| 100 | 39.3 | 40.4 | 0.288 | 31.9 |
| 200 | 53.7 | 57.0 | 0.416 | 30.9 |
| 300 | 58.8 | none | 0.468 | none |
| 400 | 60.9 | none | 0.494 | none |
| 600 | 62.7 | none | 0.519 | none |
| 900 | 63.5 | none | 0.538 | none |

Sources of the error bar on the first-order volume expansion of S32, added in quadrature
| Source | Arithmetic | Change (10⁻⁶/K) |
| --- | --- | --- |
| supercell, mesh and strain | 56.71 − 58.75 | −2.04 |
| the two theories | (61.34 − 56.78) × 300/250 | 5.47 |

Limits and warnings
No bar covers anharmonicity beyond the quasi-harmonic level or the functional's error.
For these phonons DFT's structure of S32 was relaxed afresh in the learned potential, which changed it by 3.3% in volume and up to 1.06 Å in an atom's place. The phonons are those of the result, which can differ from the search's structure too.
With the force constants interpolated between the supercell's own wave vectors, S32 has imaginary modes down to 0.13i THz, which are left out of any sum that meets them. At q = (0, −1/6, −1/6) in the conventional cell's reciprocal axes, interpolation gives 0.13i THz, and a supercell that holds that wave vector gives 0.22 THz. So that mode is an artefact of the interpolation.
In S32 57% of the rms force at 600 K isn't harmonic, so its values at that temperature and above are rough.
For Cs in S32 44% of the rms force isn't harmonic at 300 K, so that element's motion is rough from there.
No separate long-range electric term is added to the phonons, so the splitting of longitudinal from transverse optical modes is missing at Γ and rough near it.
Values above room temperature assume that the phase survives.

Wall time and hardware
The relaxation and the phonons at rest, under strain and at each volume, with their tests, in the learned potential, for S32 (56 atoms in the cell): 73 s on one H100 and 20 CPU cores, both shared with up to five other calculations.
